# Excerpts of the magnetic runs: NiH2BrN (part 3 of 4)

These runs are our DFT code's, and start from VASP's structure. Unless another functional is named they are based on r²SCAN, with a Hubbard U where the polymorph has one.

The nominal charges in NiH2BrN are Ni +2, H +1, Br -1 and N -3.



Occupation-matrix control in r²SCAN+U, polymorph S5, Ni with 8 electrons: 12 of 12 starts converged (the shell has 10 high-spin fillings), and the lowest 10 are listed. Heights are counted from the state that the search began with, which lies below them all
start                               above lowest (eV an ion)  gap (eV)  moments (μB)
↑ z2 xz yz x2-y2 xy, ↓ z2 xz x2-y2  0.1566                    0.98      Ni |m| 0.03 to 1.66
↑ z2 xz yz x2-y2 xy, ↓ xz yz xy     0.1979                    0.92      Ni |m| 1.56 to 1.66 Br |m| 0.08 to 0.10
↑ z2 xz yz x2-y2 xy, ↓ z2 xz xy     0.1979                    0.92      Ni |m| 1.56 to 1.66 Br |m| 0.08 to 0.10
↑ z2 xz yz x2-y2 xy, ↓ z2 yz xy     0.1979                    0.92      Ni |m| 1.56 to 1.66 Br |m| 0.08 to 0.10
↑ z2 xz yz x2-y2 xy, ↓ xz yz x2-y2  0.1979                    0.92      Ni |m| 1.56 to 1.66 Br |m| 0.08 to 0.10
↑ z2 xz yz x2-y2 xy, ↓ xz x2-y2 xy  0.1979                    0.92      Ni |m| 1.56 to 1.66 Br |m| 0.08 to 0.10
↑ z2 xz yz x2-y2 xy, ↓ yz x2-y2 xy  0.1979                    0.92      Ni |m| 1.56 to 1.66 Br |m| 0.08 to 0.10
↑ z2 xz yz x2-y2 xy, ↓ z2 yz x2-y2  0.1979                    0.92      Ni |m| 1.56 to 1.66 Br |m| 0.08 to 0.10
↑ z2 xz yz x2-y2 xy, ↓ z2 x2-y2 xy  0.1979                    0.92      Ni |m| 1.56 to 1.66 Br |m| 0.08 to 0.10
↑ z2 xz yz x2-y2 xy, ↓ z2 xz yz     0.5685                    1.26      Ni |m| 1.48 to 1.66 Br |m| 0.08 to 0.12

Our DFT code, U-ramping in r²SCAN+U, polymorph S5 (some columns)
ramp step   1: up U = 0.0000 eV  F+E_penalty+E_count = -72453.24276580 eV  (n_scf = 29, accepted)
ramp step   2: up U = 0.2500 eV  F+E_penalty+E_count = -72452.67664774 eV  (n_scf = 16, accepted)
ramp step   3: up U = 0.5000 eV  F+E_penalty+E_count = -72452.11796030 eV  (n_scf = 17, accepted)
ramp step   4: up U = 1.0000 eV  F+E_penalty+E_count = -72451.02176915 eV  (n_scf = 20, accepted)
ramp step   5: up U = 1.5000 eV  F+E_penalty+E_count = -72449.95234232 eV  (n_scf = 22, accepted)
ramp step   6: up U = 2.2500 eV  F+E_penalty+E_count = -72448.39545399 eV  (n_scf = 29, accepted)
ramp step   7: up U = 3.0000 eV  F+E_penalty+E_count = -72446.89281701 eV  (n_scf = 48, accepted)
ramp step   8: up U = 3.7500 eV  F+E_penalty+E_count = -72445.44586872 eV  (n_scf = 52, rejected: om_jump)
ramp step   9: up U = 3.3750 eV  F+E_penalty+E_count = -72446.16222382 eV  (n_scf = 37, accepted)
ramp step  10: up U = 3.7500 eV  F+E_penalty+E_count = -72445.44586872 eV  (n_scf = 42, accepted)
ramp step  11: up U = 4.5000 eV  F+E_penalty+E_count = — eV  (n_scf = 90, rejected: unconverged)
ramp step  12: up U = 4.1250 eV  F+E_penalty+E_count = -72444.74388271 eV  (n_scf = 60, accepted)
ramp step  13: up U = 4.5000 eV  F+E_penalty+E_count = -72444.05687588 eV  (n_scf = 45, accepted)
ramp step  14: up U = 5.2500 eV  F+E_penalty+E_count = -72442.72839095 eV  (n_scf = 36, accepted)
(the later steps, up to the full U, are left out; the next table has where the ramp ended)

The routes to the ground state at that U, polymorph S5. Each is named for its start, which the run is free to leave. The fillings tried have the nominal charge's count of electrons, or one within an electron of it. Where none of them beat the state that the search began with, an element's lowest filling is that state's
route                          E (eV)        gap (eV)  moments (μB)
lowest of all                  -72441.82587  3.357     Ni +0.00,+0.00,+1.65,+1.66,-0.00,-0.00,+1.65,+1.65
each element's lowest filling  -72441.75246  3.248     Ni +0.00,+0.01,+1.65,+1.66,+0.01,+0.00,+1.65,+1.65
Our code's search              -72441.82587  3.357     Ni +0.00,+0.00,+1.65,+1.66,-0.00,-0.00,+1.65,+1.65
U-ramping                      -72441.82587  3.357     Ni +0.00,+0.00,+1.65,+1.66,-0.00,-0.00,+1.65,+1.65

Unlike fillings after relaxation of the cell and atoms in r²SCAN+U+D4, polymorph S5. The spin orders are calculated on filling 1
state      atoms  volume (Å³ an atom)  space group  E (eV)        gap (eV)  moments (μB)
filling 1  40     13.228               P1           -72445.013    3.199     Ni -0.01,-0.01,+1.67,+1.67,+0.01,+0.02,+1.67,+1.67
filling 2  40     13.497               P1           -72445.81175  2.08      Ni +1.68,+0.04,+1.67,+1.67,+1.67,+1.67,+1.68,+1.68

The same in HSE06+D4, polymorph S5
state      E (eV)        gap (eV)  moments (μB)
filling 2  -72330.60386  1.971     Ni +1.61,+0.04,+1.60,+1.60,+1.61,+1.61,+1.61,+1.60 Br +0.11,+0.14,+0.08,+0.10,+0.12,+0.13,+0.14,+0.12
filling 1  -72331.82679  3.355     Ni -0.01,-0.01,+1.60,+1.60,+0.02,+0.02,+1.60,+1.60 Br +0.11,+0.08,+0.09,+0.11,+0.11,+0.09,+0.08,+0.11

The primitive cell to which the supercells and wavevectors below refer, and its spins, polymorph S5
a =   3.7803  -0.0411  -0.0402  (Å; length 3.781)
b =  -0.0549  12.1046   0.0306  (Å; length 12.105)
c =   1.4888   5.4648  11.5621  (Å; length 12.875)
element  fractional position   moment (μB)
Ni       0.0799 0.4301 0.9994  +1.67
Ni       0.8163 0.1043 0.4784  +1.67
Ni       0.2899 0.8262 0.4945  +1.67
Ni       0.5987 0.7070 0.9807  +1.67

Collinear spin orders in r²SCAN+U, polymorph S5: the lowest 14 of 30, each against parallel spins in its own supercell (rows of the matrix on the primitive cell)
supercell    spins     above parallel (meV a primitive cell)  gap (eV)
100/010/001  uddu      -7.106                                 3.25
100/011/002  uududdud  -5.732                                 3.25
100/020/001  uududdud  -5.397                                 3.26
100/010/002  uuuudddd  -5.360                                 3.20
100/010/002  udduduud  -4.830                                 3.21
100/020/001  uduududd  -4.714                                 3.25
100/010/001  uduu      -0.100                                 3.26
100/010/002  uudddduu  1.249                                  3.26
100/010/001  uuud      1.311                                  3.37
100/020/001  udddduuu  1.832                                  3.27
100/011/002  udddduuu  2.174                                  3.28
100/010/001  udud      2.222                                  3.33
100/011/002  uuuddddu  2.817                                  3.29
100/010/001  uudd      2.895                                  3.36

The order that is called the lowest from here on, polymorph S5
uddu in 100/010/001

Heisenberg fit, E = −Σ J s·s′ over pairs of unit spins within 8.0 Å, polymorph S5: 30 orders, rms energy 7.403 meV, rms miss of an order that is left out 0.917 meV
pair   distance (Å)  pairs a cell  J (meV)         error (meV)
Ni–Ni  3.76–3.80     8             1.317           0.032
Ni–Ni  5.70–5.70     1             -0.359          0.127
Ni–Ni  6.04–6.08     2             -0.327          0.080
Ni–Ni  6.16–6.18     2             -0.163          0.067
Ni–Ni  6.53–6.58     4             -0.514          0.055
Ni–Ni  6.67–6.67     1             -0.525          0.214
Ni–Ni  7.01–7.01     1             not determined
Ni–Ni  7.18–7.21     2             -0.222          0.141
Ni–Ni  7.27–7.27     2             not determined
Ni–Ni  7.34–7.34     1             -0.210          0.108
Ni–Ni  7.50–7.51     2             -0.145          0.061
Ni–Ni  7.56–7.56     4             not determined
Ni–Ni  7.66–7.66     2             -0.138          0.060




Classical Monte Carlo on the fitted couplings, without anisotropy, polymorph S5. Those that aren't determined keep the damped fit's own values. The order parameter m is the root of the spins' share in their strongest wavevector, and the other columns are the largest cell's. χ is from the net moment's mean square with nothing subtracted, so in a cell with a net moment it grows with the cell
T (K)  m, 640 spins  m, 896 spins  m, 3840 spins  C (k_B a spin)  χ (μB/T a spin)  net moment / saturation  wavevector
4.04   0.885         0.887         0.882          1.22            0.0283           0.006                    0 0 0
5      0.859         0.856         0.851          1.14            0.0323           0.007                    0 0 0
6.63   0.803         0.799         0.793          1.42            0.0318           0.009                    0 0 0
8.8    0.714         0.712         0.708          1.18            0.0314           0.010                    0 0 0
10.9   0.615         0.619         0.603          1.29            0.0372           0.012                    0 0 0
14.4   0.338         0.286         0.169          1.45            0.0366           0.014                    0 0.125 0.167
19.2   0.204         0.179         0.098          0.73            0.0363           0.015                    0 0.125 0.167
23.7   0.181         0.157         0.083          0.40            0.0295           0.016                    0 0.25 0.167
31.4   0.169         0.144         0.075          0.21            0.0232           0.016                    0 0 0.167

Peaks in that Monte Carlo, polymorph S5
spins  peak of m's variance (K)  maximum of smoothed C (K)  its height (k_B a spin)
640    13.23                     14.4                       1.67
896    13.09                     12.5                       1.71
3840   13.41                     13.4                       2.12
peak of m's variance for 8 sets of couplings drawn from the fit's errors, each cooled through half as many temperatures, 640 spins (K): 14.59, 13.46, 12.56, 14.29, 11.91, 9.25, 15.66, 13.52
their standard deviation (K): 1.96
m at the lowest temperature (0.642 K), from the smallest cell to the largest: 0.983, 0.983, 0.982
the largest cell's strongest wavevector at the 46 temperatures below the peak: 0 0 0 at 46
its highest m there: 0.982

The lowest order after its own relaxation in r²SCAN+U+D4, polymorph S5
state         atoms  volume (Å³ an atom)  space group  E (eV)        gap (eV)  moments (μB)
lowest order  40     13.228               P1           -72445.02683  3.245     Ni +0.01,+0.01,+1.67,-1.67,+0.01,+0.01,-1.67,+1.67



Our DFT code, the lowest of the runs with spin–orbit coupling, polymorph S5. Fully relativistic potentials give this energy a zero of its own.
  R²SCAN+U gives a shell that isn't half full too little orbital moment, in an f shell by several times, so its orbital and total
  moments here are unreliable
Magnetization: |M| = 0.0020 μB,  M = (+0.0001, +0.0014, +0.0014) μB
E sigma→0 (E₀):  -72402.612343 eV
--- Hubbard shell moments (per corrected site; Tr N in electrons; μ in μ_B) ---
  shell 0 (Ni): Tr N=8.5201  μ_S=(-0.0067, -0.0004, +0.0037)  μ_L=(-0.0066, -0.0023, +0.0018)  μ=(-0.0133, -0.0027, +0.0055)
  shell 1 (Ni): Tr N=8.4782  μ_S=(+0.0108, +0.0014, -0.0059)  μ_L=(+0.0063, +0.0120, -0.0022)  μ=(+0.0170, +0.0135, -0.0081)
  shell 2 (Ni): Tr N=8.2446  μ_S=(+1.5007, +0.1875, -0.8403)  μ_L=(+0.0729, +0.0130, -0.0433)  μ=(+1.5737, +0.2005, -0.8837)
  shell 3 (Ni): Tr N=8.2453  μ_S=(-1.5009, -0.1875, +0.8404)  μ_L=(-0.0732, -0.0125, +0.0437)  μ=(-1.5741, -0.2000, +0.8841)
  shell 4 (Ni): Tr N=8.4839  μ_S=(+0.0092, +0.0006, -0.0044)  μ_L=(-0.0016, -0.0562, +0.0067)  μ=(+0.0076, -0.0557, +0.0023)
  (the other shells' lines are left out)



Our DFT code, high-frequency dielectric tensor by linear response in HSE06, polymorph S5, and the hybrid's share of exact exchange
  3.719   -0.028    0.038
 -0.028    4.187   -0.034
  0.038   -0.034    3.265
3 / trace = 3 / 11.172 = 0.269
Our DFT code warned that the k-mesh looks too coarse for this response.

On the structure relaxed in r2SCAN+EpsX+D4, polymorph S5 (40 atoms, P1, 12.901 Å³ an atom). The gaps are between the points of a coarse k-mesh, and so are upper limits
method and order                E (eV)        gap (eV)  net moment (μB)  moments (μB)
r2SCAN+EpsX+D4, lowest order    -72433.42506  5.287     0.0              Ni +0.02,+0.02,+1.65,-1.66,+0.02,+0.02,-1.65,+1.65
r2SCAN+EpsX+D4, parallel spins  -72433.41645  5.29      8.0              Ni +0.02,+0.02,+1.65,+1.66,+0.02,+0.02,+1.65,+1.65
HSE06+D4, lowest order          -72332.1298   3.309     0.0              Ni +0.00,+0.01,+1.59,-1.59,+0.01,-0.00,-1.58,+1.58 Br -0.11,+0.08,-0.09,+0.11,+0.11,-0.09,+0.09,-0.12

The lowest order's own cell after that relaxation, and its moments over 0.3 μB, polymorph S5
a =   3.7712  -0.0216  -0.0343  (Å; length 3.771)
b =   0.0058  11.9256   0.0502  (Å; length 11.926)
c =   1.5300   5.4105  11.4828  (Å; length 12.786)
element  fractional position   moment (μB)
Ni       0.0831 0.4278 0.9981  +1.65
Ni       0.8101 0.1062 0.4809  -1.66
Ni       0.2914 0.8282 0.4944  -1.66
Ni       0.5913 0.7047 0.9810  +1.65

Starting structure, polymorph S6, as r²SCAN+rVV10 relaxed it
atoms  volume (Å³ an atom)
60     12.606

Our DFT code, linear response in r²SCAN+U, polymorph S6, in a first state, with U in = Ni 4.0 eV, cell repeated 1×1×1
Crystal: 60 atoms, lattice volume = 756.353 Å³
Ni (atom 36 and its equivalents): n₀ = 8.6459, χ₀ = -0.1800 eV⁻¹, χ = -0.0769 eV⁻¹, U = 7.441 eV
Ni (atom 37 and its equivalents): n₀ = 8.6458, χ₀ = -0.1800 eV⁻¹, χ = -0.0768 eV⁻¹, U = 7.450 eV
Ni (atom 38 and its equivalents): n₀ = 8.3171, χ₀ = -0.1070 eV⁻¹, χ = -0.0752 eV⁻¹, U = 3.957 eV
Ni (atom 39 and its equivalents): n₀ = 8.3160, χ₀ = -0.1067 eV⁻¹, χ = -0.0750 eV⁻¹, U = 3.967 eV
Ni (atom 40 and its equivalents): n₀ = 8.6504, χ₀ = -0.1686 eV⁻¹, χ = -0.0732 eV⁻¹, U = 7.719 eV
Ni (atom 41 and its equivalents): n₀ = 8.6493, χ₀ = -0.1681 eV⁻¹, χ = -0.0732 eV⁻¹, U = 7.714 eV
Ni (atom 42 and its equivalents): n₀ = 8.3134, χ₀ = -0.1058 eV⁻¹, χ = -0.0744 eV⁻¹, U = 3.983 eV
Ni (atom 43 and its equivalents): n₀ = 8.3229, χ₀ = -0.1092 eV⁻¹, χ = -0.0762 eV⁻¹, U = 3.971 eV
(the other sites' lines are left out, though they count in each element's mean)

Our DFT code, linear response in r²SCAN+U, polymorph S6, in the lowest state of the search below, with U in = Ni 5.75 eV, cell repeated 1×1×1
Crystal: 60 atoms, lattice volume = 756.353 Å³
Ni (atom 36 and its equivalents): n₀ = 8.5785, χ₀ = -0.1606 eV⁻¹, χ = -0.0781 eV⁻¹, U = 6.570 eV
Ni (atom 37 and its equivalents): n₀ = 8.5779, χ₀ = -0.1604 eV⁻¹, χ = -0.0781 eV⁻¹, U = 6.564 eV
Ni (atom 38 and its equivalents): n₀ = 8.2660, χ₀ = -0.0847 eV⁻¹, χ = -0.0632 eV⁻¹, U = 4.014 eV
Ni (atom 39 and its equivalents): n₀ = 8.2649, χ₀ = -0.0844 eV⁻¹, χ = -0.0630 eV⁻¹, U = 4.013 eV
Ni (atom 40 and its equivalents): n₀ = 8.6099, χ₀ = -0.1556 eV⁻¹, χ = -0.0736 eV⁻¹, U = 7.150 eV
Ni (atom 41 and its equivalents): n₀ = 8.6073, χ₀ = -0.1549 eV⁻¹, χ = -0.0737 eV⁻¹, U = 7.106 eV
Ni (atom 42 and its equivalents): n₀ = 8.2638, χ₀ = -0.0840 eV⁻¹, χ = -0.0628 eV⁻¹, U = 4.024 eV
Ni (atom 43 and its equivalents): n₀ = 8.2713, χ₀ = -0.0866 eV⁻¹, χ = -0.0642 eV⁻¹, U = 4.019 eV
(the other sites' lines are left out, though they count in each element's mean)



Occupation-matrix control in r²SCAN+U, polymorph S6, Ni with 8 electrons: 12 of 12 starts converged (the shell has 10 high-spin fillings), and the lowest 10 are listed. Heights are counted from the state that the search began with, which lies below them all
start                               above lowest (eV an ion)  gap (eV)  moments (μB)
↑ z2 xz yz x2-y2 xy, ↓ z2 xz xy     0.1859                    0.88      Ni |m| 1.56 to 1.66 Br |m| 0.08 to 0.10
↑ z2 xz yz x2-y2 xy, ↓ xz yz x2-y2  0.1859                    0.88      Ni |m| 1.56 to 1.66 Br |m| 0.08 to 0.10
↑ z2 xz yz x2-y2 xy, ↓ xz x2-y2 xy  0.1859                    0.88      Ni |m| 1.56 to 1.66 Br |m| 0.08 to 0.10
↑ z2 xz yz x2-y2 xy, ↓ yz x2-y2 xy  0.1859                    0.88      Ni |m| 1.56 to 1.66 Br |m| 0.08 to 0.10
↑ z2 xz yz x2-y2 xy, ↓ z2 xz x2-y2  0.1859                    0.88      Ni |m| 1.56 to 1.66 Br |m| 0.08 to 0.10
↑ z2 xz yz x2-y2 xy, ↓ z2 yz x2-y2  0.1859                    0.88      Ni |m| 1.56 to 1.66 Br |m| 0.08 to 0.10
↑ z2 xz yz x2-y2 xy, ↓ z2 x2-y2 xy  0.1859                    0.88      Ni |m| 1.56 to 1.66 Br |m| 0.08 to 0.10
↑ z2 xz yz x2-y2 xy, ↓ xz yz xy     0.2340                    0.88      Ni |m| 1.56 to 1.69 Br |m| 0.04 to 0.10
↑ z2 xz yz x2-y2 xy, ↓ z2 yz xy     0.2557                    0.87      Ni |m| 0.09 to 1.66
↑ z2 xz yz x2-y2 xy, ↓ z2 xz yz     0.5682                    1.14      Ni |m| 1.48 to 1.66 Br |m| 0.08 to 0.12

Our DFT code, U-ramping in r²SCAN+U, polymorph S6 (some columns)
ramp step   1: up U = 0.0000 eV  F+E_penalty+E_count = -108679.88046257 eV  (n_scf = 30, accepted)
ramp step   2: up U = 0.2500 eV  F+E_penalty+E_count = -108679.02859903 eV  (n_scf = 17, accepted)
ramp step   3: up U = 0.5000 eV  F+E_penalty+E_count = -108678.18803117 eV  (n_scf = 18, accepted)
ramp step   4: up U = 1.0000 eV  F+E_penalty+E_count = -108676.53908965 eV  (n_scf = 21, accepted)
ramp step   5: up U = 1.5000 eV  F+E_penalty+E_count = -108674.93081162 eV  (n_scf = 23, accepted)
ramp step   6: up U = 2.2500 eV  F+E_penalty+E_count = -108672.59016294 eV  (n_scf = 29, accepted)
ramp step   7: up U = 3.0000 eV  F+E_penalty+E_count = -108670.33197038 eV  (n_scf = 46, accepted)
ramp step   8: up U = 3.7500 eV  F+E_penalty+E_count = -108668.15968221 eV  (n_scf = 49, rejected: om_jump)
ramp step   9: up U = 3.3750 eV  F+E_penalty+E_count = -108669.23468914 eV  (n_scf = 31, accepted)
ramp step  10: up U = 3.7500 eV  F+E_penalty+E_count = -108668.15968221 eV  (n_scf = 39, accepted)
ramp step  11: up U = 4.5000 eV  F+E_penalty+E_count = -108666.07571814 eV  (n_scf = 64, accepted)
ramp step  12: up U = 5.2500 eV  F+E_penalty+E_count = -108664.07876523 eV  (n_scf = 53, accepted)
ramp step  13: up U = 5.7500 eV  F+E_penalty+E_count = -108662.79470608 eV  (n_scf = 47, accepted)

The routes to the ground state at that U, polymorph S6. Each is named for its start, which the run is free to leave. The fillings tried have the nominal charge's count of electrons, or one within an electron of it. Where none of them beat the state that the search began with, an element's lowest filling is that state's
route                          E (eV)         gap (eV)  moments (μB)
lowest of all                  -108662.81135  3.334     Ni |m| 0.00 to 1.66
each element's lowest filling  -108662.68903  3.224     Ni |m| 0.01 to 1.66
Our code's search              -108662.81135  3.334     Ni |m| 0.00 to 1.66
U-ramping                      -108662.79471  3.305     Ni |m| 0.00 to 1.66

Unlike fillings after relaxation of the cell and atoms in r²SCAN+U+D4, polymorph S6. The spin orders are calculated on filling 1
state      atoms  volume (Å³ an atom)  space group  E (eV)         gap (eV)  moments (μB)
filling 1  60     13.226               P1           -108667.58782  3.242     Ni |m| 0.00 to 1.67
filling 2  60     13.578               P1           -108670.13057  1.995     Ni |m| 1.66 to 1.70

The same in HSE06+D4, polymorph S6
state      E (eV)         gap (eV)  moments (μB)
filling 2  -108496.54954  1.929     Ni |m| 1.59 to 1.63 Br |m| 0.11 to 0.14
filling 1  -108497.74643  3.395     Ni |m| 0.01 to 1.60 Br |m| 0.08 to 0.12

The primitive cell to which the supercells and wavevectors below refer, and its spins, polymorph S6
a =   3.7860  -0.0054   0.0104  (Å; length 3.786)
b =   0.0771  12.0692   0.0150  (Å; length 12.069)
c =   1.8551   3.1443  17.3754  (Å; length 17.755)
element  fractional position   moment (μB)
Ni       0.2991 0.9671 0.6743  +1.68
Ni       0.7961 0.6960 0.6769  +1.68
Ni       0.4847 0.2390 0.3366  +1.67
Ni       0.9877 0.9684 0.3463  +1.67
Ni       0.1353 0.6929 0.0035  +1.67
Ni       0.6404 0.4196 0.0105  +1.67

Collinear spin orders in r²SCAN+U, polymorph S6: the lowest 14 of 33, each against parallel spins in its own supercell (rows of the matrix on the primitive cell)
supercell    spins         above parallel (meV a primitive cell)  gap (eV)
100/010/001  uudddd        -9.556                                 3.24
100/010/002  uudduudduudd  -9.552                                 3.18
100/020/001  uuudddddduuu  -8.887                                 3.23
100/011/002  uuuduudddudd  -8.565                                 3.22
100/010/001  uuuudd        -7.129                                 3.20
100/010/001  uduudd        -5.346                                 3.20
100/010/001  uudduu        -5.166                                 3.23
100/010/001  uuuddd        -4.495                                 3.28
100/010/001  uududd        -4.056                                 3.24
100/010/001  uddduu        -3.219                                 3.21
100/010/001  uddudd        -2.130                                 3.22
100/010/001  udddud        -0.637                                 3.21
100/010/001  uuuuud        0.081                                  3.21
100/010/001  uududu        1.693                                  3.25

The order that is called the lowest from here on, polymorph S6
uudddd in 100/010/001

Heisenberg fit, E = −Σ J s·s′ over pairs of unit spins within 8.0 Å, polymorph S6: 33 orders, rms energy 9.898 meV, rms miss of an order that is left out 1.731 meV
pair   distance (Å)  pairs a cell  J (meV)         error (meV)
Ni–Ni  3.75–3.80     12            1.313           0.047
Ni–Ni  5.78–5.78     1             -0.052          0.268
Ni–Ni  6.06–6.07     3             -0.266          0.128
Ni–Ni  6.12–6.16     3             -0.358          0.131
Ni–Ni  6.23–6.27     2             -0.190          0.155
Ni–Ni  6.53–6.57     6             -0.556          0.086
Ni–Ni  6.90–6.92     2             -0.172          0.126
Ni–Ni  7.17–7.22     2             not determined
Ni–Ni  7.23–7.27     2             not determined
Ni–Ni  7.28–7.30     3             -0.152          0.122
Ni–Ni  7.36–7.41     2             not determined
Ni–Ni  7.52–7.54     4             -0.079          0.078
Ni–Ni  7.57–7.57     6             not determined




Classical Monte Carlo on the fitted couplings, without anisotropy, polymorph S6. Those that aren't determined keep the damped fit's own values. The order parameter m is the root of the spins' share in their strongest wavevector, and the other columns are the largest cell's. χ is from the net moment's mean square with nothing subtracted, so in a cell with a net moment it grows with the cell
T (K)  m, 480 spins  m, 1344 spins  m, 2880 spins  C (k_B a spin)  χ (μB/T a spin)  net moment / saturation  wavevector
3.56   0.890         0.882          0.879          1.00            0.0348           0.007                    0 0 0.5
4.72   0.848         0.838          0.834          1.12            0.0324           0.008                    0 0 0.5
5.84   0.805         0.798          0.790          0.99            0.0433           0.011                    0 0 0.5
7.75   0.729         0.700          0.698          1.23            0.0436           0.012                    0 0 0.5
10     0.605         0.587          0.576          1.57            0.0446           0.015                    0 0 0.5
12.7   0.365         0.274          0.195          1.82            0.05             0.018                    0 0 0.5
16.9   0.262         0.172          0.125          0.72            0.0432           0.019                    0 0.167 0.75
20.9   0.238         0.153          0.109          0.46            0.036            0.019                    0 0.333 0
27.7   0.221         0.140          0.099          0.31            0.0303           0.020                    0.05 0.167 0.25

Peaks in that Monte Carlo, polymorph S6
spins  peak of m's variance (K)  maximum of smoothed C (K)  its height (k_B a spin)
480    11.78                     12.7                       1.69
1344   11.82                     11.8                       1.70
2880   11.74                     11.8                       1.60
peak of m's variance for 8 sets of couplings drawn from the fit's errors, each cooled through half as many temperatures, 480 spins (K): 12.09, 12.02, 11.53, 5.45, 12.92, 10.84, 11.18, 10.64
their standard deviation (K): 2.3
m at the lowest temperature (0.652 K), from the smallest cell to the largest: 0.981, 0.980, 0.979
the largest cell's strongest wavevector at the 44 temperatures below the peak: 0 0 0.5 at 44
its highest m there: 0.979

The lowest order after its own relaxation in r²SCAN+U+D4, polymorph S6
state         atoms  volume (Å³ an atom)  space group  E (eV)         gap (eV)  moments (μB)
lowest order  60     13.233               P1           -108667.59769  3.241     Ni |m| 0.00 to 1.67



Our DFT code, the lowest of the runs with spin–orbit coupling, polymorph S6. Fully relativistic potentials give this energy a zero of its own.
  R²SCAN+U gives a shell that isn't half full too little orbital moment, in an f shell by several times, so its orbital and total
  moments here are unreliable
Magnetization: |M| = 3.9945 μB,  M = (-3.6973, -0.0657, +1.5106) μB
E sigma→0 (E₀):  -108603.980376 eV
--- Hubbard shell moments (per corrected site; Tr N in electrons; μ in μ_B) ---
  shell 0 (Ni): Tr N=8.4896  μ_S=(-0.0102, -0.0003, +0.0049)  μ_L=(-0.0097, -0.0174, +0.0002)  μ=(-0.0199, -0.0177, +0.0051)
  shell 1 (Ni): Tr N=8.4890  μ_S=(-0.0110, +0.0004, +0.0037)  μ_L=(-0.0068, +0.0521, -0.0014)  μ=(-0.0179, +0.0525, +0.0023)
  shell 2 (Ni): Tr N=8.2482  μ_S=(+1.5997, +0.0279, -0.6540)  μ_L=(+0.0778, +0.0034, -0.0335)  μ=(+1.6775, +0.0313, -0.6875)
  shell 3 (Ni): Tr N=8.2478  μ_S=(+1.5999, +0.0278, -0.6542)  μ_L=(+0.0781, +0.0030, -0.0336)  μ=(+1.6780, +0.0308, -0.6877)
  shell 4 (Ni): Tr N=8.5314  μ_S=(+0.0051, -0.0001, -0.0022)  μ_L=(+0.0066, +0.0073, -0.0011)  μ=(+0.0117, +0.0071, -0.0033)
  (the other shells' lines are left out)



Our DFT code, high-frequency dielectric tensor by linear response in HSE06, polymorph S6, and the hybrid's share of exact exchange
  3.743   -0.007    0.042
 -0.007    4.102   -0.022
  0.042   -0.022    3.281
3 / trace = 3 / 11.126 = 0.27
Our DFT code warned that the k-mesh looks too coarse for this response.

On the structure relaxed in r2SCAN+EpsX+D4, polymorph S6 (60 atoms, P1, 12.875 Å³ an atom). The gaps are between the points of a coarse k-mesh, and so are upper limits
method and order                E (eV)         gap (eV)  net moment (μB)  moments (μB)
r2SCAN+EpsX+D4, lowest order    -108650.01594  5.296     -4.0             Ni |m| 0.01 to 1.66
r2SCAN+EpsX+D4, parallel spins  -108650.00402  5.221     12.0             Ni |m| 0.02 to 1.66
HSE06+D4, lowest order          -108498.16257  3.298     -4.0             Ni |m| 0.00 to 1.59 Br |m| 0.08 to 0.12

The lowest order's own cell after that relaxation, and its moments over 0.3 μB, polymorph S6
a =   3.7779  -0.0010   0.0150  (Å; length 3.778)
b =   0.0906  11.8977   0.0179  (Å; length 11.898)
c =   1.8763   3.1060  17.1981  (Å; length 17.577)
element  fractional position   moment (μB)
Ni       0.2975 0.9670 0.6746  +1.66
Ni       0.7962 0.6956 0.6768  +1.66
Ni       0.4867 0.2392 0.3370  -1.65
Ni       0.9930 0.9679 0.3464  -1.65
Ni       0.1308 0.6934 0.0038  -1.66
Ni       0.6374 0.4198 0.0103  -1.66

Starting structure, polymorph S8, as r²SCAN+rVV10 relaxed it
atoms  volume (Å³ an atom)
40     12.788

Our DFT code, linear response in r²SCAN+U, polymorph S8, in a first state, with U in = Ni 4.0 eV, cell repeated 2×1×1
Crystal: 80 atoms, lattice volume = 1023.030 Å³
Ni (atom 24 and its equivalents): n₀ = 8.6492, χ₀ = -0.1687 eV⁻¹, χ = -0.0737 eV⁻¹, U = 7.634 eV
Ni (atom 25 and its equivalents): n₀ = 8.6493, χ₀ = -0.1687 eV⁻¹, χ = -0.0737 eV⁻¹, U = 7.637 eV
Ni (atom 26 and its equivalents): n₀ = 8.3108, χ₀ = -0.1055 eV⁻¹, χ = -0.0742 eV⁻¹, U = 3.993 eV
Ni (atom 27 and its equivalents): n₀ = 8.3108, χ₀ = -0.1055 eV⁻¹, χ = -0.0742 eV⁻¹, U = 3.993 eV
Ni (atom 28 and its equivalents): n₀ = 8.6480, χ₀ = -0.1685 eV⁻¹, χ = -0.0738 eV⁻¹, U = 7.622 eV
Ni (atom 29 and its equivalents): n₀ = 8.6479, χ₀ = -0.1686 eV⁻¹, χ = -0.0738 eV⁻¹, U = 7.625 eV
Ni (atom 30 and its equivalents): n₀ = 8.3197, χ₀ = -0.1087 eV⁻¹, χ = -0.0759 eV⁻¹, U = 3.984 eV
Ni (atom 31 and its equivalents): n₀ = 8.3197, χ₀ = -0.1087 eV⁻¹, χ = -0.0758 eV⁻¹, U = 3.984 eV

Our DFT code, linear response in r²SCAN+U, polymorph S8, in the lowest state of the search below, with U in = Ni 5.81 eV, cell repeated 2×1×1
Crystal: 80 atoms, lattice volume = 1023.030 Å³
Ni (atom 24 and its equivalents): n₀ = 8.6367, χ₀ = -0.1575 eV⁻¹, χ = -0.0693 eV⁻¹, U = 8.084 eV
Ni (atom 25 and its equivalents): n₀ = 8.6367, χ₀ = -0.1575 eV⁻¹, χ = -0.0693 eV⁻¹, U = 8.090 eV
Ni (atom 26 and its equivalents): n₀ = 8.2593, χ₀ = -0.0827 eV⁻¹, χ = -0.0620 eV⁻¹, U = 4.035 eV
Ni (atom 27 and its equivalents): n₀ = 8.2593, χ₀ = -0.0827 eV⁻¹, χ = -0.0620 eV⁻¹, U = 4.034 eV
Ni (atom 28 and its equivalents): n₀ = 8.6355, χ₀ = -0.1573 eV⁻¹, χ = -0.0693 eV⁻¹, U = 8.078 eV
Ni (atom 29 and its equivalents): n₀ = 8.6354, χ₀ = -0.1574 eV⁻¹, χ = -0.0693 eV⁻¹, U = 8.082 eV
Ni (atom 30 and its equivalents): n₀ = 8.2663, χ₀ = -0.0852 eV⁻¹, χ = -0.0634 eV⁻¹, U = 4.036 eV
Ni (atom 31 and its equivalents): n₀ = 8.2663, χ₀ = -0.0852 eV⁻¹, χ = -0.0634 eV⁻¹, U = 4.037 eV



Occupation-matrix control in r²SCAN+U, polymorph S8, Ni with 8 electrons: 12 of 12 starts converged, and the lowest 10 end within 1 meV an ion of each other. Heights are counted from the state that the search began with, which lies below them all
above lowest (eV an ion)  gap (eV)  moments (μB)
0.2332                    0.90      Ni |m| 1.57 to 1.66

Our DFT code, U-ramping in r²SCAN+U, polymorph S8 (some columns)
ramp step   1: up U = 0.0000 eV  F+E_penalty+E_count = -72453.22401697 eV  (n_scf = 28, accepted)
ramp step   2: up U = 0.2500 eV  F+E_penalty+E_count = -72452.66516920 eV  (n_scf = 13, accepted)
ramp step   3: up U = 0.5000 eV  F+E_penalty+E_count = -72452.11328868 eV  (n_scf = 14, accepted)
ramp step   4: up U = 1.0000 eV  F+E_penalty+E_count = -72451.02944055 eV  (n_scf = 17, accepted)
ramp step   5: up U = 1.5000 eV  F+E_penalty+E_count = -72449.97085204 eV  (n_scf = 19, accepted)
ramp step   6: up U = 2.2500 eV  F+E_penalty+E_count = -72448.42782191 eV  (n_scf = 22, accepted)
ramp step   7: up U = 3.0000 eV  F+E_penalty+E_count = -72446.93616109 eV  (n_scf = 26, accepted)
ramp step   8: up U = 3.7500 eV  F+E_penalty+E_count = -72445.49407311 eV  (n_scf = 36, accepted)
ramp step   9: up U = 4.5000 eV  F+E_penalty+E_count = -72444.09891388 eV  (n_scf = 50, accepted)
ramp step  10: up U = 5.2500 eV  F+E_penalty+E_count = -72442.75062441 eV  (n_scf = 58, accepted)
ramp step  11: up U = 5.8100 eV  F+E_penalty+E_count = -72441.77336641 eV  (n_scf = 67, accepted)

The routes to the ground state at that U, polymorph S8. Each is named for its start, which the run is free to leave. The fillings tried have the nominal charge's count of electrons, or one within an electron of it. Where none of them beat the state that the search began with, an element's lowest filling is that state's
route                          E (eV)        gap (eV)  moments (μB)
lowest of all                  -72441.77614  3.436     Ni +0.00,-0.00,+1.66,-1.66,-0.00,+0.00,-1.66,+1.66
each element's lowest filling  -72441.77353  3.391     Ni +0.01,+0.01,+1.66,+1.66,+0.00,+0.00,+1.66,+1.66
Our code's search              -72441.77614  3.436     Ni +0.00,-0.00,+1.66,-1.66,-0.00,+0.00,-1.66,+1.66
U-ramping                      -72441.77337  3.389     Ni +0.01,+0.01,+1.66,+1.66,+0.00,+0.00,+1.66,+1.66

Unlike fillings after relaxation of the cell and atoms in r²SCAN+U+D4, polymorph S8. The spin orders are calculated on filling 1
state      atoms  volume (Å³ an atom)  space group  E (eV)        gap (eV)  moments (μB)
filling 1  40     13.258               P-1          -72444.70071  3.323     Ni +0.01,+0.01,+1.67,+1.67,+0.01,+0.01,+1.67,+1.67
filling 2  40     13.641               P-1          -72446.91424  2.676     Ni +1.69,+1.69,+1.68,+1.68,+1.68,+1.68,+1.68,+1.68

The same in HSE06+D4, polymorph S8
state      E (eV)        gap (eV)  moments (μB)
filling 2  -72331.23628  2.782     Ni +1.61,+1.61,+1.61,+1.61,+1.61,+1.61,+1.60,+1.60 Br +0.11,+0.14,+0.14,+0.11,+0.11,+0.14,+0.14,+0.11
filling 1  -72332.08664  3.286     Ni +0.00,+0.00,+1.60,+1.60,-0.00,-0.00,+1.60,+1.60 Br +0.11,+0.08,+0.08,+0.11,+0.11,+0.09,+0.09,+0.11

The primitive cell to which the supercells and wavevectors below refer, and its spins, polymorph S8
a =   3.7932  -0.0162  -0.0047  (Å; length 3.793)
b =   0.2172  12.0167   0.0226  (Å; length 12.019)
c =   1.5778   5.5324  11.6418  (Å; length 12.986)
element  fractional position   moment (μB)
Ni       0.3360 0.5746 0.0025  +1.67
Ni       0.6002 0.8931 0.5209  +1.67
Ni       0.0962 0.1721 0.5036  +1.67
Ni       0.8401 0.2960 0.0197  +1.67

